# Powder patterns and thermal motion: Ga2Sb5F21, polymorph S8

DFT here is VASP in r²SCAN+rVV10.

The nominal charges in Ga2Sb5F21 are Ga +3, Sb +3 and F -1.

Conventional cell of polymorph S8 at 300 K, from DFT's static cell and the learned potential's expansion by zero-point and thermal motion together
| Space group | a (Å) | b | c | α (°) | β | γ |
| --- | --- | --- | --- | --- | --- | --- |
| P1 | 4.728 | 9.069 | 11.097 | 110.7 | 99.6 | 97.5 |

Its highest X-ray peaks from 2θ = 3.1° to 70°, simulated for a wavelength of 1.5406 Å and lines 0.12° wide, each given by the reflection that adds the most at its top, and how far the learned potential's own cell would shift that
| h k l | d (Å) | 2θ (°) | Peak's height (highest = 100) | Shift in 2θ (°) |
| --- | --- | --- | --- | --- |
| 0 2 −1 | 4.494 | 19.74 | 47 | −0.10 |
| 0 2 0 | 4.151 | 21.39 | 47 | −0.19 |
| 1 0 −2 | 3.854 | 23.06 | 100 | −0.17 |
| 1 −2 1 | 3.414 | 26.08 | 32 | −0.05 |
| 0 0 3 | 3.368 | 26.44 | 64 | −0.19 |
| 0 2 −3 | 3.310 | 26.91 | 24 | −0.04 |

Mean square displacements in S8 at 300 K, in the learned potential (Å²)
| F | Ga | Sb |
| --- | --- | --- |
| 0.0255 | 0.0101 | 0.0160 |

Limits and warnings
Texture, absorption, anomalous scattering and diffuse scattering are left out.
With the force constants interpolated between the supercell's own wave vectors, S8 has imaginary modes down to 0.25i THz, which are left out of any sum that meets them. At q = (−1/15, 1/15, 1/15) in the conventional cell's reciprocal axes, interpolation gives 0.25i THz, and a supercell that holds that wave vector gives 0.27 THz. So that mode is an artefact of the interpolation.
In S8 49% of the rms force at 600 K isn't harmonic, so its values at that temperature and above are rough.
No separate long-range electric term is added to the phonons, so the splitting of longitudinal from transverse optical modes is missing at Γ and rough near it.
